# A search for the first decomposition for S1: Ta4Se3O19

Its self-consistent runs, the preliminary ones and those for corrections included. Energies and band edges depend on the cutoff and k-points, and different programs and functionals share no zero
| Program | Functional | Cutoff (eV) | Cell | Å³/atom | k-points | Energy (eV) | Pressure (GPa) | Largest force (eV/Å) |
| --- | --- | --- | --- | --- | --- | --- | --- | --- |
| VASP | r2scan+rvv10 (spin) | 500 | O8 | 12.975 | 12 | −45.84282 |  | 0.6843 |
| VASP | r2scan+rvv10 (spin) | 600 | O8 | 16.454 | 12 | −46.56325 | 0.070 | 0.0352 |
| VASP | r2scan+rvv10 (spin) | 600 | O8 | 16.393 | 9 | −46.56359 | 0.007 | 0.0042 |
| VASP | r2scan+rvv10 | 500 | O8 | 16.393 | 9 | −40.87265 |  | 0.2181 |
| VASP | r2scan+rvv10 (spin) | 500 | O8 | 16.393 | 9 | −46.54343 |  | 0.1065 |
| VASP | r2scan+rvv10 (spin) | 500 | O8 | 16.393 | 9 | −46.54144 |  | 0.0978 |
| VASP | r2scan+rvv10 (spin) | 500 | O16 | 16.393 | 9 | −93.06972 |  | 0.0945 |
| VASP | r2scan+rvv10 (spin) | 500 | O16 | 16.393 | 10 | −93.08538 |  | 0.0902 |
| VASP | r2scan+rvv10 (spin) | 600 | O8 | 16.393 | 26 | −46.56325 | −0.108 | 0.0045 |
| VASP | r2scan+rvv10 (spin) | 500 | O8 | 12.975 | 24 | −45.84319 |  | 0.6848 |
| VASP | r2scan+rvv10 (spin) | 500 | O8 | 12.975 | 24 | −46.15198 |  | 0.6853 |
| VASP | r2scan+rvv10 (spin) | 500 | O16 | 12.975 | 22 | −92.15458 |  | 0.7489 |
| VASP | r2scan+rvv10 (spin) | 500 | Ta4O10 | 11.979 | 13 | −304.36861 |  | 0.1616 |
| VASP | r2scan+rvv10 | 600 | Ta4O10 | 11.812 | 12 | −304.39699 | 0.010 | 0.0257 |
| VASP | r2scan+rvv10 | 600 | Ta4O10 | 11.812 | 37 | −304.39515 | 0.002 | 0.0280 |
| VASP | r2scan+rvv10 (spin) | 500 | Ta8Se8O36 | 14.596 | 5 | −834.00848 |  | 0.1244 |
| VASP | r2scan+rvv10 | 600 | Ta8Se8O36 | 14.238 | 4 | −834.15866 | 0.045 | 0.0191 |
| VASP | r2scan+rvv10 | 600 | Ta8Se8O36 | 14.238 | 14 | −834.16024 | 0.007 | 0.0189 |
| VASP | r2scan+rvv10 (spin) | 500 | Se8O18 | 13.117 | 6 | −231.99294 |  | 0.2208 |
| VASP | r2scan+rvv10 | 600 | Se8O18 | 12.333 | 6 | −232.18135 | −0.005 | 0.0147 |
| VASP | r2scan+rvv10 | 600 | Se8O18 | 12.333 | 15 | −232.18102 | −0.014 | 0.0147 |
| VASP | r2scan+rvv10 (spin) | 500 | Se8O16 | 15.414 | 7 | −223.52324 |  | 0.1769 |
| VASP | r2scan+rvv10 | 600 | Se8O16 | 14.462 | 5 | −223.63395 | 0.028 | 0.0123 |
| VASP | r2scan+rvv10 | 600 | Se8O16 | 14.462 | 12 | −223.63981 | 0.015 | 0.0177 |
| VASP | r2scan+rvv10 (spin) | 500 | Se8O16 | 15.807 | 9 | −223.33287 |  | 0.3603 |
| VASP | r2scan+rvv10 | 600 | Se8O16 | 14.480 | 6 | −223.62558 | −0.016 | 0.0228 |
| VASP | r2scan+rvv10 | 600 | Se8O16 | 14.480 | 16 | −223.63952 | −0.023 | 0.0261 |
| VASP | r2scan+rvv10 (spin) | 500 | Se4O8 | 15.164 | 10 | −111.67901 |  | 0.2497 |
| VASP | r2scan+rvv10 | 600 | Se4O8 | 13.922 | 8 | −111.76552 | −0.002 | 0.0059 |
| VASP | r2scan+rvv10 | 600 | Se4O8 | 13.926 | 10 | −111.76545 | 0.024 | 0.0017 |
| VASP | r2scan+rvv10 | 600 | Se4O8 | 13.926 | 30 | −111.77027 | −0.013 | 0.0024 |
